# A pull to the peak of the stress for SiNi: In2Ni3Si3

Its self-consistent runs, the preliminary ones and those for corrections included. Energies and band edges depend on the program, functional, cutoff and k-points
| Program | Functional | Cutoff (eV) | Cell | Å³/atom | k-points | Energy (eV) | Pressure (GPa) | Largest force (eV/Å) |
| --- | --- | --- | --- | --- | --- | --- | --- | --- |
| Our DFT code | r2scan+rvv10 | 500 | Ni4Si4 | 11.814 | 81 | −25935.60245 | −0.002 | 0.0006 |
| Our DFT code | r2scan+rvv10 | 500 | Ni4Si4 | 11.814 | 168 | −25935.59421 | 0.007 | 0.0064 |
| Our DFT code | r2scan+rvv10 | 500 | Ni4Si4 | 11.866 | 140 | −25935.59205 | −0.574 | 0.0012 |
| Our DFT code | r2scan+rvv10 | 500 | Ni4Si4 | 12.002 | 140 | −25935.58378 | −2.704 | 0.0008 |
| Our DFT code | r2scan+rvv10 | 500 | Ni4Si4 | 11.965 | 140 | −25935.58340 | −2.125 | 0.0002 |
| Our DFT code | r2scan+rvv10 | 500 | Ni4Si4 | 11.858 | 140 | −25935.59338 | −0.464 | 0.0027 |
| Our DFT code | r2scan+rvv10 | 500 | Ni4Si4 | 11.856 | 140 | −25935.59340 | −0.423 | 0.0007 |
| Our DFT code | r2scan+rvv10 | 500 | Ni4Si4 | 11.967 | 140 | −25935.53745 | −1.768 | 0.0001 |
| Our DFT code | r2scan+rvv10 | 500 | Ni4Si4 | 11.983 | 140 | −25935.53780 | −1.929 | 0.0012 |
| Our DFT code | r2scan+rvv10 | 500 | Ni4Si4 | 11.981 | 140 | −25935.53809 | −1.941 | 0.0023 |
| Our DFT code | r2scan+rvv10 | 500 | Ni4Si4 | 12.123 | 140 | −25935.35727 | −3.798 | 0.0055 |
| Our DFT code | r2scan+rvv10 | 500 | Ni4Si4 | 12.084 | 140 | −25935.35937 | −3.378 | 0.0018 |
| Our DFT code | r2scan+rvv10 | 500 | Ni4Si4 | 12.053 | 140 | −25935.36008 | −3.151 | 0.0026 |
| Our DFT code | r2scan+rvv10 | 500 | Ni4Si4 | 12.064 | 140 | −25935.36016 | −3.272 | 0.0100 |
| Our DFT code | r2scan+rvv10 | 500 | Ni4Si4 | 12.101 | 140 | −25935.09635 | −4.666 | 0.0022 |
| Our DFT code | r2scan+rvv10 | 500 | Ni4Si4 | 12.111 | 140 | −25935.09851 | −4.498 | 0.0026 |
| Our DFT code | r2scan+rvv10 | 500 | Ni4Si4 | 12.124 | 140 | −25935.09914 | −4.423 | 0.0029 |
| Our DFT code | r2scan+rvv10 | 500 | Ni4Si4 | 12.137 | 140 | −25935.09956 | −4.418 | 0.0025 |
| Our DFT code | r2scan+rvv10 | 500 | Ni4Si4 | 12.186 | 140 | −25935.09901 | −4.425 | 0.0042 |
| Our DFT code | r2scan+rvv10 | 500 | Ni4Si4 | 12.148 | 140 | −25935.09989 | −4.438 | 0.0053 |
| Our DFT code | r2scan+rvv10 | 500 | Ni4Si4 | 12.155 | 140 | −25935.10015 | −4.468 | 0.0057 |
| Our DFT code | r2scan+rvv10 | 500 | Ni4Si4 | 12.222 | 140 | −25934.78075 | −5.433 | 0.0055 |
| Our DFT code | r2scan+rvv10 | 500 | Ni4Si4 | 12.308 | 140 | −25934.78835 | −5.061 | 0.0028 |
| Our DFT code | r2scan+rvv10 | 500 | Ni4Si4 | 12.278 | 140 | −25934.79015 | −5.048 | 0.0080 |
| Our DFT code | r2scan+rvv10 | 500 | Ni4Si4 | 12.382 | 140 | −25934.52155 | −5.329 | 0.0011 |
| Our DFT code | r2scan+rvv10 | 500 | Ni4Si4 | 12.385 | 140 | −25934.64517 | −3.765 | 0.0020 |
| Our DFT code | r2scan+rvv10 | 500 | Ni4Si4 | 12.361 | 140 | −25934.70339 | −2.076 | 0.0026 |
| Our DFT code | r2scan+rvv10 | 500 | Ni4Si4 | 12.227 | 140 | −25934.71436 | −0.699 | 0.0022 |
| Our DFT code | r2scan+rvv10 | 500 | Ni4Si4 | 12.160 | 140 | −25934.71555 | 0.158 | 0.0014 |
| Our DFT code | r2scan+rvv10 | 500 | Ni4Si4 | 12.163 | 140 | −25934.71555 | 0.100 | 0.0014 |
| Our DFT code | r2scan+rvv10 | 500 | Ni4Si4 | 12.219 | 140 | −25934.94980 | −4.837 | 0.0054 |
| Our DFT code | r2scan+rvv10 | 500 | Ni4Si4 | 12.203 | 140 | −25934.95005 | −4.883 | 0.0019 |
| Our DFT code | r2scan+rvv10 | 500 | Ni4Si4 | 12.332 | 140 | −25934.63642 | −5.168 | 0.0080 |
| Our DFT code | r2scan+rvv10 | 500 | Ni4Si4 | 12.338 | 140 | −25934.64212 | −4.273 | 0.0024 |
| Our DFT code | r2scan+rvv10 | 500 | Ni4Si4 | 12.310 | 140 | −25934.64258 | −3.734 | 0.0081 |
| Our DFT code | r2scan+rvv10 | 500 | Ni4Si4 | 12.301 | 140 | −25934.64259 | −3.618 | 0.0083 |
| Our DFT code | r2scan+rvv10 | 500 | Ni4Si4 | 12.241 | 140 | −25934.87113 | −5.001 | 0.0028 |
| Our DFT code | r2scan+rvv10 | 500 | Ni4Si4 | 12.313 | 140 | −25934.71105 | −5.078 | 0.0033 |
| Our DFT code | r2scan+rvv10 | 500 | Ni4Si4 | 12.307 | 140 | −25934.71136 | −4.830 | 0.0043 |
